# Phonons of S6 in DFT: Ba2AuF7

Calculated with VASP (r²SCAN+rVV10) and phonopy.

## The displacements

| Run | Atom | Displacement (Å) | Energy above the undisplaced cell (meV) | Restoring force over displacement (eV/Å²) | Electronic steps |
| --- | --- | --- | --- | --- | --- |
| 1 | F 1 | 0.0010 −0.0151 −0.0131 | 3.86 | 2.991 | 11 |
| 2 | F 1 | −0.0010 −0.0151 0.0131 | 3.93 | 4.330 | 11 |
| 3 | F 1 | −0.0153 0.0000 −0.0129 | 5.44 | 10.663 | 11 |
| 4 | F 17 | 0.0010 −0.0151 −0.0131 | 3.74 | 2.423 | 11 |
| 5 | F 17 | −0.0010 −0.0151 0.0131 | 3.78 | 2.628 | 11 |
| 6 | F 17 | −0.0153 0.0000 −0.0129 | 3.71 | 2.269 | 11 |
| 7 | F 25 | 0.0010 −0.0151 −0.0131 | 4.39 | 5.593 | 11 |
| 8 | F 25 | −0.0010 −0.0151 0.0131 | 4.42 | 6.401 | 11 |
| 9 | F 25 | −0.0153 0.0000 −0.0129 | 4.01 | 3.493 | 11 |
| 10 | F 41 | 0.0010 −0.0151 −0.0131 | 7.20 | 20.435 | 11 |
| 11 | F 41 | −0.0010 −0.0151 0.0131 | 4.10 | 2.814 | 11 |
| 12 | F 41 | −0.0153 0.0000 −0.0129 | 4.86 | 8.653 | 11 |
| 13 | Ba 57 | 0.0010 −0.0151 −0.0131 | 4.83 | 8.304 | 11 |
| 14 | Ba 57 | −0.0010 −0.0151 0.0131 | 4.65 | 6.959 | 11 |
| 15 | Ba 57 | −0.0153 0.0000 −0.0129 | 4.47 | 6.370 | 11 |
| 16 | Au 73 | 0.0010 −0.0151 −0.0131 | 5.61 | 11.778 | 11 |
| 17 | Au 73 | −0.0010 −0.0151 0.0131 | 12.82 | 47.849 | 11 |
| 18 | Au 73 | −0.0153 0.0000 −0.0129 | 10.87 | 38.102 | 11 |
| 19 | F 1 | −0.0010 0.0151 0.0131 | 3.81 | 2.942 | 11 |
| 20 | F 1 | 0.0010 0.0151 −0.0131 | 4.25 | 4.059 | 11 |
| 21 | F 1 | 0.0153 0.0000 0.0129 | 5.28 | 10.376 | 11 |
| 22 | F 25 | −0.0010 0.0151 0.0131 | 4.39 | 5.757 | 11 |
| 23 | F 25 | 0.0010 0.0151 −0.0131 | 4.60 | 6.194 | 11 |
| 24 | F 25 | 0.0153 0.0000 0.0129 | 3.88 | 3.422 | 11 |
| 25 | F 41 | −0.0010 0.0151 0.0131 | 7.08 | 18.464 | 11 |
| 26 | F 41 | 0.0010 0.0151 −0.0131 | 3.58 | 3.106 | 11 |
| 27 | F 41 | 0.0153 0.0000 0.0129 | 5.05 | 8.377 | 11 |
| 28 | Ba 57 | −0.0010 0.0151 0.0131 | 4.97 | 8.147 | 11 |
| 29 | Ba 57 | 0.0010 0.0151 −0.0131 | 4.68 | 7.132 | 11 |
| 30 | Ba 57 | 0.0153 0.0000 0.0129 | 4.57 | 6.322 | 11 |
| 31 | F 17 | −0.0010 0.0151 0.0131 | 3.74 | 2.429 | 11 |
| 32 | F 17 | 0.0010 0.0151 −0.0131 | 3.78 | 2.628 | 11 |
| 33 | F 17 | 0.0153 0.0000 0.0129 | 3.70 | 2.270 | 11 |
| 34 | Au 73 | −0.0010 0.0151 0.0131 | 5.61 | 11.766 | 11 |
| 35 | Au 73 | 0.0010 0.0151 −0.0131 | 12.82 | 47.857 | 11 |
| 36 | Au 73 | 0.0153 0.0000 0.0129 | 10.87 | 38.100 | 11 |

## The run that the report quotes

```
DAV:   5    -0.123502293524E+04    0.15331E-02   -0.17851E-02 11080   0.531E-01    0.326E-01
DAV:   6    -0.123502259172E+04    0.34352E-03   -0.31017E-03 12696   0.253E-01    0.130E-01
DAV:   7    -0.123502254461E+04    0.47109E-04   -0.76281E-04 11408   0.872E-02    0.780E-02
DAV:   8    -0.123502246224E+04    0.82365E-04   -0.25796E-04 11712   0.733E-02    0.341E-02
DAV:   9    -0.123502244236E+04    0.19881E-04   -0.63960E-05 10432   0.365E-02    0.153E-02
DAV:  10    -0.123502244139E+04    0.97402E-06   -0.32980E-05  9464   0.240E-02    0.162E-02
DAV:  11    -0.123502244214E+04   -0.75359E-06   -0.12127E-05  7144   0.138E-02
   1 F= -.12350224E+04 E0= -.12350224E+04  d E =-.710134E-34
```

```
  FREE ENERGIE OF THE ION-ELECTRON SYSTEM (eV)
  ---------------------------------------------------
  free  energy   TOTEN  =     -1235.02244214 eV

  energy  without entropy=    -1235.02244214  energy(sigma->0) =    -1235.02244214
 POSITION                                       TOTAL-FORCE (eV/Angst)
 -----------------------------------------------------------------------------------
     -2.91153    -15.19960     -0.28291        -0.002976     -0.003875      0.007003
     -2.91153    -10.78995     -0.28291        -0.001240     -0.006008      0.005309
     -2.91153     -6.38031     -0.28291         0.084127      0.062860     -0.054912
     -2.34193    -10.78995     -7.95906        -0.004693     -0.005417      0.006566
     -5.86175     -8.58513    -11.21936        -0.001058     -0.005631     -0.005840
     -6.43135    -12.99477     -3.54321         0.001321     -0.004600     -0.007482
     -6.43135     -8.58513     -3.54321         0.003072     -0.004253     -0.008275
     -6.43135     -4.17548     -3.54321         0.003083     -0.007278     -0.002924
     -6.71615     -6.84863      0.29487         0.086079      0.071017     -0.068148
     -6.14655    -11.25827     -7.38129         0.003797      0.001633     -0.007548
     -6.14655     -6.84863     -7.38129         0.002072      0.003768     -0.005864
     -6.14655     -2.43898     -7.38129         0.000353      0.002229     -0.006294
     -2.62673    -13.46310     -4.12098        -0.000985      0.006177      0.006916
     -2.62673     -9.05345     -4.12098        -0.002740      0.005834      0.007705
     -2.62673     -4.64381     -4.12098        -0.005146      0.004804      0.009353
     -3.19633     -9.05345      3.55517        -0.000975      0.003162      0.012285
     -0.00000    -15.43376      0.00000        -0.001965      0.001465     -0.000941
      0.00000    -11.02411     -0.00000         0.002583     -0.002014     -0.001233
      0.00000     -6.61447      0.00000        -0.001901      0.001436     -0.000904
      0.00000     -2.20482      0.00000        -0.001813     -0.001122      0.000287
      0.28480     -8.81929     -3.83808        -0.001234     -0.000181      0.000510
      0.28480     -4.40965     -3.83808        -0.001244     -0.000161      0.000498
     -0.28480     -8.81929      3.83808         0.001639      0.000202      0.000819
     -0.28480     -4.40965      3.83808         0.001650      0.000182      0.000843
     -7.34102     -8.80446    -13.96052        -0.002600     -0.003583      0.004839
     -7.91061    -13.21410     -6.28437         0.001114     -0.001394      0.001621
     -7.91061     -8.80446     -6.28437         0.003606     -0.002829      0.004942
     -7.91061     -4.39481     -6.28437        -0.000708     -0.004008      0.005452
     -1.43227     -6.59963      2.45825         0.004133      0.001426     -0.004482
     -0.86267    -11.00928     -5.21790        -0.000840     -0.003499     -0.005532
     -0.86267     -6.59963     -5.21790        -0.001581     -0.002785     -0.003440
     -1.43227    -11.00928      2.45825         0.001313     -0.005128     -0.003039
     -1.14747    -13.24377     -1.37982         0.003224      0.003527     -0.004444
     -1.14747     -8.83412     -1.37982         0.000729      0.004940     -0.007747
     -1.14747     -4.42448     -1.37982        -0.003053      0.002800     -0.004569
     -1.71706     -8.83412      6.29633        -0.001119      0.002347     -0.003951
     -7.62581     -6.62930    -10.12245        -0.001590      0.002471      0.005773
     -8.19541    -11.03895     -2.44629        -0.000850      0.001760      0.003650
     -8.19541     -6.62930     -2.44629         0.004126      0.006718      0.004705
     -7.62581    -11.03895    -10.12245         0.001312      0.000111      0.006163
     -4.05373    -16.14139     -2.69895         0.003785      0.006249     -0.009395
     -4.05373    -11.73175     -2.69895         0.004358      0.006708     -0.011540
     -4.05373     -7.32210     -2.69895         0.004570      0.011325     -0.011289
     -4.05373     -2.91246     -2.69895         0.001519      0.001056     -0.009269
     -5.28915    -13.93657     -1.12716        -0.003194      0.004534      0.014375
     -5.28915     -9.52692     -1.12716        -0.003826      0.002296      0.009356
     -5.28915     -5.11728     -1.12716        -0.076613      0.318215     -0.228157
     -4.71955     -9.52692     -8.80332        -0.002212      0.002102      0.016610
     -5.00435    -14.72612     -4.96524        -0.001681      0.001856      0.012604
     -5.00435    -10.31648     -4.96524        -0.001875     -0.002846      0.012193
     -5.00435     -5.90683     -4.96524        -0.002418     -0.003286      0.014350
     -5.00435     -1.49719     -4.96524        -0.004718     -0.008490      0.014465
     -4.33853     -8.11166      1.13912        -0.057969      0.272424     -0.230297
     -3.76893    -12.52130     -6.53703         0.002669     -0.009928     -0.017446
     -3.76893     -8.11166     -6.53703         0.003315     -0.007782     -0.012412
     -3.76893     -3.70201     -6.53703         0.004300     -0.010239     -0.010152
     -7.49722     -4.44294     -8.82395         0.002805     -0.000685     -0.004042
     -8.06681     -8.85259     -1.14780         0.006053     -0.002402      0.003122
     -7.49722    -13.26223     -8.82395        -0.022428     -0.000225     -0.001182
     -7.49722     -8.85259     -8.82395        -0.001349     -0.000571     -0.004459
     -1.27606    -15.46705     -2.67832        -0.003365     -0.005042      0.000555
     -1.27606    -11.05741     -2.67832        -0.002052     -0.002288      0.005353
     -1.27606     -6.64776     -2.67832         0.008455     -0.005577      0.000310
     -1.27606     -2.23812     -2.67832         0.002993      0.002395     -0.000065
     -1.56086     -8.78599      1.15976        -0.022181      0.004634      0.005653
     -1.56086     -4.37635      1.15976         0.006230      0.002426      0.009948
     -0.99127     -8.78599     -6.51640         0.002985      0.004216      0.002843
     -1.56086    -13.19564      1.15976        -0.001141      0.004259      0.002429
     -7.78201    -15.40046     -4.98587         0.007328     -0.000345     -0.006504
     -7.78201    -10.99082     -4.98587        -0.003141      0.002865     -0.001358
     -7.78201     -6.58117     -4.98587        -0.004470      0.000140     -0.006233
     -7.78201     -2.17153     -4.98587         0.001815      0.007612     -0.006835
     -4.81286     -6.59940     -0.00713        -0.024431     -0.746762      0.599810
     -4.24424    -11.02411     -7.67017         0.000098      0.014610     -0.001289
     -4.24424     -6.61447     -7.67017         0.000470      0.002597     -0.003328
     -4.81384    -11.02411      0.00598         0.000137      0.014591     -0.001264
     -4.52904      0.00000     -3.83210         0.005686      0.003503     -0.014707
     -4.52904    -13.22893     -3.83210        -0.002591     -0.007432     -0.002808
     -4.52904     -8.81929     -3.83210        -0.002579     -0.007407     -0.002828
     -4.52904     -4.40965     -3.83210         0.005640      0.003592     -0.014785
 -----------------------------------------------------------------------------------
    total drift:                               -0.000253     -0.000263      0.000372
```

## Frequencies at the wave vectors that the supercell holds, in THz

(−0.250, 0.500, 0.500): 1.11 1.11 1.40 1.40 1.61 1.61 1.80 1.80 2.11 2.11 2.29 2.29 2.66 2.66 2.98 2.98 3.05 3.05 3.55 3.55 3.94 3.94 4.31 4.31 4.50 4.50 5.09 5.09 5.24 5.24 5.64 5.64 6.62 6.62 6.67 6.67 6.96 6.96 7.25 7.25 7.76 7.76 8.10 8.10 8.62 8.62 8.80 8.80 9.92 9.92 10.07 10.07 16.38 16.38 17.05 17.05 17.65 17.65 17.83 17.83

(0.500, 0.000, 0.000): 1.20 1.20 1.49 1.49 1.80 1.80 2.05 2.05 2.19 2.19 2.32 2.32 2.47 2.47 2.77 2.77 2.86 2.86 3.20 3.20 4.01 4.01 4.51 4.51 4.66 4.66 4.81 4.81 5.10 5.10 5.76 5.76 6.35 6.35 6.79 6.79 7.09 7.09 7.35 7.35 7.82 7.82 8.09 8.09 8.38 8.38 8.80 8.80 9.88 9.88 10.22 10.22 16.39 16.39 17.07 17.07 17.63 17.63 17.72 17.72

Further known sources of error: the phonons' missing dipole–dipole term.
